# A search for the first reaction for S123: Na3LiGa2Cu3Ag3I12

Its self-consistent runs, the preliminary ones and those for corrections included. Energies and band edges depend on the cutoff and k-points, and different programs and functionals share no zero
| Program | Functional | Cutoff (eV) | Cell | Å³/atom | k-points | Energy (eV) | Pressure (GPa) | Largest force (eV/Å) |
| --- | --- | --- | --- | --- | --- | --- | --- | --- |
| VASP | r2scan+rvv10 (spin) | 500 | Li1I1 | 26.575 | 10 | −31.13830 |  | 0.0000 |
| VASP | r2scan+rvv10 | 600 | Li1I1 | 26.802 | 8 | −31.13117 | −0.007 | 0.0000 |
| VASP | r2scan+rvv10 | 600 | Li1I1 | 26.802 | 20 | −31.14551 | −0.154 | 0.0000 |
| VASP | r2scan+rvv10 (spin) | 500 | Na1I1 | 33.328 | 8 | −30.57455 |  | 0.0000 |
| VASP | r2scan+rvv10 | 600 | Na1I1 | 32.666 | 8 | −30.57721 | 0.014 | 0.0000 |
| VASP | r2scan+rvv10 | 600 | Na1I1 | 32.666 | 20 | −30.58270 | −0.016 | 0.0000 |
| VASP | r2scan+rvv10 (spin) | 500 | Ga1Ag1I4 | 40.594 | 6 | −129.92664 |  | 0.0459 |
| VASP | r2scan+rvv10 | 600 | Ga1Ag1I4 | 39.175 | 5 | −129.92891 | 0.012 | 0.0022 |
| VASP | r2scan+rvv10 | 600 | Ga1Ag1I4 | 39.175 | 21 | −129.97453 | −0.120 | 0.0319 |
| VASP | r2scan+rvv10 (spin) | 500 | Ag4I4 | 34.133 | 8 | −174.39023 |  | 0.0677 |
| VASP | r2scan+rvv10 | 600 | Ag4I4 | 32.146 | 4 | −174.52116 | 0.008 | 0.0123 |
| VASP | r2scan+rvv10 | 600 | Ag4I4 | 32.146 | 16 | −174.55678 | −0.097 | 0.0174 |
| VASP | r2scan+rvv10 (spin) | 500 | Li4Ga4I16 | 39.202 | 5 | −469.68054 |  | 0.0755 |
| VASP | r2scan+rvv10 | 600 | Li4Ga4I16 | 36.349 | 3 | −469.87730 | −0.015 | 0.0116 |
| VASP | r2scan+rvv10 | 600 | Li4Ga4I16 | 36.349 | 11 | −469.93276 | −0.057 | 0.0173 |
| VASP | r2scan+rvv10 (spin) | 500 | Na4Ga4I16 | 41.724 | 4 | −467.44807 |  | 0.1343 |
| VASP | r2scan+rvv10 | 600 | Na4Ga4I16 | 39.343 | 3 | −467.57863 | −0.002 | 0.0323 |
| VASP | r2scan+rvv10 | 600 | Na4Ga4I16 | 39.343 | 11 | −467.60038 | −0.026 | 0.0345 |
| VASP | r2scan+rvv10 (spin) | 500 | I6Na5Li1 | 32.044 | 8 | −183.97353 |  | 0.0233 |
| VASP | r2scan+rvv10 | 600 | I6Na5Li1 | 31.683 | 5 | −183.97356 | −0.005 | 0.0013 |
| VASP | r2scan+rvv10 | 600 | I6Na5Li1 | 31.683 | 24 | −183.99633 | −0.005 | 0.0014 |
| VASP | r2scan+rvv10 (spin) | 500 | Mg4O8 | 9.434 | 8 | −85.56784 |  | 0.1088 |
| VASP | r2scan+rvv10 | 600 | Mg4O8 | 9.289 | 6 | −85.58660 | 0.085 | 0.0065 |
| VASP | r2scan+rvv10 | 600 | Mg4O8 | 9.289 | 22 | −85.58614 | 0.089 | 0.0067 |
| VASP | r2scan+rvv10 (spin) | 500 | Mg1O1 | 9.263 | 16 | −15.89598 |  | 0.0000 |
| VASP | r2scan+rvv10 | 600 | Mg1O1 | 9.173 | 16 | −15.89379 | 0.041 | 0.0000 |
| VASP | r2scan+rvv10 | 600 | Mg1O1 | 9.173 | 47 | −15.89402 | 0.042 | 0.0000 |
| VASP | r2scan+rvv10 (spin) | 500 | Mg12O12 | 9.341 | 7 | −189.66485 |  | 0.0317 |
| VASP | r2scan+rvv10 | 600 | Mg12O12 | 9.227 | 6 | −189.64492 | 0.024 | 0.0032 |
| VASP | r2scan+rvv10 | 600 | Mg12O12 | 9.227 | 14 | −189.64770 | 0.016 | 0.0028 |
| VASP | r2scan+rvv10 (spin) | 500 | Mg8O8 | 9.372 | 8 | −126.07959 |  | 0.0653 |
| VASP | r2scan+rvv10 | 600 | Mg8O8 | 9.251 | 8 | −126.07333 | 0.035 | 0.0068 |
| VASP | r2scan+rvv10 | 600 | Mg8O8 | 9.251 | 21 | −126.07379 | 0.041 | 0.0067 |
| VASP | r2scan+rvv10 (spin) | 500 | Li2Mg1I4 | 30.649 | 11 | −118.64732 |  | 0.0234 |
| VASP | r2scan+rvv10 | 600 | Li2Mg1I4 | 30.412 | 8 | −118.60836 | −0.001 | 0.0016 |
| VASP | r2scan+rvv10 | 600 | Li2Mg1I4 | 30.412 | 24 | −118.66591 | −0.160 | 0.0191 |
| VASP | r2scan+rvv10 (spin) | 500 | Li1Mg30Ga1O32 | 9.247 | 6 | −512.06095 |  | 0.0843 |
| VASP | r2scan+rvv10 | 600 | Li1Mg30Ga1O32 | 9.149 | 4 | −512.09015 | 0.132 | 0.0081 |
| VASP | r2scan+rvv10 | 600 | Li1Mg30Ga1O32 | 9.149 | 9 | −512.09112 | 0.063 | 0.0083 |
| VASP | r2scan+rvv10 (spin) | 500 | Mg1I2 | 36.276 | 12 | −56.35275 |  | 0.0445 |
| VASP | r2scan+rvv10 | 600 | Mg1I2 | 34.425 | 7 | −56.37013 | −0.008 | 0.0004 |
| VASP | r2scan+rvv10 | 600 | Mg1I2 | 34.425 | 31 | −56.37313 | −0.014 | 0.0041 |
| VASP | r2scan+rvv10 (spin) | 500 | Li6Mg1I8 | 28.671 | 3 | −243.21376 |  | 0.0224 |
| VASP | r2scan+rvv10 | 600 | Li6Mg1I8 | 28.495 | 3 | −243.13805 | −0.008 | 0.0003 |
| VASP | r2scan+rvv10 | 600 | Li6Mg1I8 | 28.495 | 8 | −243.25245 | −0.153 | 0.0129 |
| VASP | r2scan+rvv10 (spin) | 500 | Na4Li1I5 | 31.919 | 4 | −153.39644 |  | 0.0387 |
| VASP | r2scan+rvv10 | 600 | Na4Li1I5 | 31.469 | 4 | −153.41171 | −0.003 | 0.0059 |
| VASP | r2scan+rvv10 | 600 | Na4Li1I5 | 31.469 | 14 | −153.42865 | −0.015 | 0.0060 |
